# A search under pressure: CsZnCuF4

DFT here is VASP in r²SCAN+rVV10.

S5 at 5 GPa, as DFT relaxed it:
C2/m; a 16.831, b 6.024, c 3.979, α 90.0, β 99.5, γ 90.0
Cs 4i 0.844 0.000 0.074
Zn 4i 0.666 0.000 0.447
Cu 4g 0.000 0.706 0.000
F 8j 0.576 0.228 0.384
F 4f 0.750 0.750 0.500
F 4i 0.665 0.000 0.945
Cs has 11 F at 2.87–3.02 Å; Zn has 6 F at 1.98–2.06 Å; Cu has 2 F at 1.82 Å; Cu–Cu contacts of 2.48 Å.

VASP's OSZICAR for S5 at 5 GPa, and the stress from its OUTCAR, to which the script adds a correction for the finite basis (the Pulay stress):
       N       E                     dE             d eps       ncg     rms          rms(c)
DAV:   1    -0.145281090471E+03   -0.14528E+03   -0.23632E+00  9440   0.207E+01    0.283E+00
DAV:   2    -0.145244463846E+03    0.36627E-01   -0.99170E-01  9472   0.204E+01    0.215E+00
DAV:   3    -0.145224126677E+03    0.20337E-01   -0.20090E-01  9392   0.471E+00    0.124E+00
DAV:   4    -0.145223633539E+03    0.49314E-03   -0.18669E-02 10768   0.141E+00    0.677E-01
DAV:   5    -0.145223076696E+03    0.55684E-03   -0.40383E-03 11240   0.670E-01    0.147E-01
DAV:   6    -0.145222944502E+03    0.13219E-03   -0.29587E-04 11216   0.235E-01    0.482E-02
DAV:   7    -0.145222959347E+03   -0.14845E-04   -0.41865E-05  8656   0.647E-02    0.290E-02
DAV:   8    -0.145222959290E+03    0.56507E-07   -0.61236E-06  6088   0.365E-02
   1 F= -.14522296E+03 E0= -.14522296E+03  d E =-.824641E-27
  in kB      45.60452    45.96182    46.02783     0.00000    -0.00000    -0.03690
  external pressure =       45.86 kB  Pullay stress =        0.00 kB

S10 at 5 GPa, as DFT relaxed it:
C2; a 50.324, b 6.034, c 3.976, α 90.0, β 91.8, γ 90.0
Cs 4c 0.616 0.092 0.304
Cs 4c 0.552 0.591 0.270
Cs 4c 0.781 0.593 0.020
Zn 4c 0.613 0.591 0.789
Zn 4c 0.559 0.091 0.774
Zn 4c 0.778 0.093 0.505
Cu 4c 0.668 0.387 0.142
Cu 4c 0.668 0.797 0.142
Cu 2b 0.000 0.425 0.500
Cu 2a 0.000 0.759 0.000
F 4c 0.558 0.091 0.274
F 4c 0.643 0.364 0.800
F 4c 0.613 0.592 0.290
F 4c 0.528 0.310 0.733
F 4c 0.643 0.819 0.800
F 4c 0.585 0.344 0.785
F 4c 0.528 0.873 0.790
F 4c 0.585 0.839 0.783
F 4c 0.722 0.593 0.994
F 4c 0.808 0.865 0.516
F 4c 0.692 0.820 0.483
F 4c 0.750 0.843 0.500
Cs has 11 F at 2.81–3.04 Å; Zn has 6 F at 1.98–2.06 Å; Cu has 2 F at 1.81–1.82 Å; Cu–Cu contacts of 2.48 Å.

VASP's OSZICAR for S10 at 5 GPa, and the stress from its OUTCAR, to which the script adds a correction for the finite basis (the Pulay stress):
       N       E                     dE             d eps       ncg     rms          rms(c)
DAV:   1    -0.435968647531E+03   -0.43597E+03   -0.90898E+00 10620   0.228E+01    0.716E+00
DAV:   2    -0.435808873802E+03    0.15977E+00   -0.24634E+00  9110   0.250E+01    0.442E+00
DAV:   3    -0.435725728386E+03    0.83145E-01   -0.49879E-01  8770   0.727E+00    0.250E+00
DAV:   4    -0.435731862405E+03   -0.61340E-02   -0.17793E-01 10260   0.284E+00    0.179E+00
DAV:   5    -0.435733096447E+03   -0.12340E-02   -0.72108E-02 11110   0.192E+00    0.625E-01
DAV:   6    -0.435733316798E+03   -0.22035E-03   -0.19233E-02 10360   0.782E-01    0.413E-01
DAV:   7    -0.435733269813E+03    0.46985E-04   -0.31450E-03  9710   0.439E-01    0.225E-01
DAV:   8    -0.435733233485E+03    0.36328E-04   -0.78991E-04 10710   0.217E-01    0.113E-01
DAV:   9    -0.435733240899E+03   -0.74140E-05   -0.21303E-04  7820   0.130E-01    0.442E-02
DAV:  10    -0.435733245479E+03   -0.45801E-05   -0.15621E-04  6230   0.774E-02    0.411E-02
DAV:  11    -0.435733245102E+03    0.37653E-06   -0.37194E-05  5260   0.398E-02
   1 F= -.43573325E+03 E0= -.43573325E+03  d E =-.825928E-19
  in kB      45.79042    45.06553    45.91100     0.00000    -0.00000    -0.11821
  external pressure =       45.59 kB  Pullay stress =        0.00 kB

S13 at 5 GPa, as DFT relaxed it:
P1; a 3.975, b 6.032, c 25.628, α 96.4, β 93.1, γ 90.0
Cs 0.635 0.293 0.101
Cs 0.687 0.853 0.228
Cs 0.261 0.971 0.435
Cs 0.307 0.533 0.565
Cs 0.877 0.636 0.772
Cs 0.929 0.196 0.899
Zn 0.151 0.796 0.108
Zn 0.182 0.347 0.216
Zn 0.767 0.477 0.448
Zn 0.803 0.027 0.553
Zn 0.382 0.141 0.784
Zn 0.413 0.693 0.892
Cu 0.782 0.949 0.000
Cu 0.782 0.539 0.000
Cu 0.472 0.579 0.332
Cu 0.971 0.245 0.331
Cu 0.092 0.251 0.669
Cu 0.592 0.917 0.669
F 0.682 0.348 0.217
F 0.131 0.995 0.049
F 0.650 0.796 0.108
F 0.230 0.157 0.276
F 0.131 0.541 0.049
F 0.163 0.069 0.163
F 0.174 0.594 0.276
F 0.165 0.575 0.163
F 0.303 0.027 0.553
F 0.771 0.666 0.387
F 0.266 0.477 0.447
F 0.852 0.838 0.613
F 0.714 0.230 0.387
F 0.782 0.752 0.500
F 0.795 0.274 0.613
F 0.786 0.252 0.500
F 0.914 0.692 0.892
F 0.389 0.331 0.724
F 0.882 0.141 0.783
F 0.433 0.493 0.951
F 0.333 0.894 0.724
F 0.399 0.419 0.837
F 0.432 0.948 0.951
F 0.401 0.913 0.837
Cs has 11 F at 2.81–3.04 Å; Zn has 6 F at 1.98–2.05 Å; Cu has 2 F at 1.81–1.82 Å; Cu–Cu contacts of 2.47 Å.

VASP's OSZICAR for S13 at 5 GPa, and the stress from its OUTCAR, to which the script adds a correction for the finite basis (the Pulay stress):
       N       E                     dE             d eps       ncg     rms          rms(c)
DAV:   1    -0.435993381591E+03   -0.43599E+03   -0.90015E+00 10430   0.237E+01    0.712E+00
DAV:   2    -0.435880164494E+03    0.11322E+00   -0.26674E+00  9300   0.260E+01    0.471E+00
DAV:   3    -0.435784502323E+03    0.95662E-01   -0.51595E-01  8500   0.729E+00    0.252E+00
DAV:   4    -0.435791565723E+03   -0.70634E-02   -0.17335E-01 10730   0.274E+00    0.181E+00
DAV:   5    -0.435792254449E+03   -0.68873E-03   -0.74190E-02 11640   0.233E+00    0.497E-01
DAV:   6    -0.435792718112E+03   -0.46366E-03   -0.17313E-02 10230   0.829E-01    0.437E-01
DAV:   7    -0.435792710768E+03    0.73440E-05   -0.33440E-03  9460   0.414E-01    0.248E-01
DAV:   8    -0.435792624459E+03    0.86309E-04   -0.86155E-04 11210   0.306E-01    0.815E-02
DAV:   9    -0.435792633484E+03   -0.90253E-05   -0.34074E-04  8770   0.118E-01    0.351E-02
DAV:  10    -0.435792629681E+03    0.38030E-05   -0.87365E-05  5570   0.946E-02
   1 F= -.43579263E+03 E0= -.43579263E+03  d E =-.285125E-21
  in kB      46.94811    46.31324    47.00498     0.00773     0.03843    -0.05386
  external pressure =       46.76 kB  Pullay stress =        0.00 kB

S1 at 5 GPa, as DFT relaxed it:
P-1; a 5.932, b 7.151, c 9.732, α 96.1, β 90.0, γ 90.1
Cs 2i 0.750 0.945 0.634
Cs 2i 0.249 0.523 0.123
Zn 1d 0.500 0.000 0.000
Zn 1a 0.000 0.000 0.000
Zn 2i 0.250 0.213 0.721
Cu 1h 0.500 0.500 0.500
Cu 1g 0.000 0.500 0.500
Cu 2i 0.750 0.302 0.297
F 2i 0.750 0.068 0.364
F 2i 0.505 0.710 0.410
F 2i 0.749 0.513 0.203
F 2i 0.988 0.843 0.155
F 2i 0.489 0.157 0.845
F 2i 0.749 0.854 0.904
F 2i 0.994 0.710 0.410
F 2i 0.249 0.831 0.916
Cs has 7 or 10 F at 2.68–3.16 Å; Zn has 6 F at 1.93–2.09 Å; Cu has 2 or 3 F at 1.82–2.18 Å.

VASP's OSZICAR for S1 at 5 GPa, and the stress from its OUTCAR, to which the script adds a correction for the finite basis (the Pulay stress):
       N       E                     dE             d eps       ncg     rms          rms(c)
DAV:   1    -0.291835294142E+03   -0.29184E+03   -0.12339E+01  8991   0.394E+01    0.110E+01
DAV:   2    -0.291598087966E+03    0.23721E+00   -0.11744E+01  8433   0.501E+01    0.103E+01
DAV:   3    -0.291049751661E+03    0.54834E+00   -0.82052E+00  8118   0.176E+01    0.328E+00
DAV:   4    -0.290987270915E+03    0.62481E-01   -0.57771E-01  9162   0.707E+00    0.172E+00
DAV:   5    -0.290993597247E+03   -0.63263E-02   -0.16734E-01 10494   0.281E+00    0.130E+00
DAV:   6    -0.290991077323E+03    0.25199E-02   -0.46681E-02  8622   0.188E+00    0.512E-01
DAV:   7    -0.290990252262E+03    0.82506E-03   -0.12970E-02  8316   0.105E+00    0.243E-01
DAV:   8    -0.290990180079E+03    0.72183E-04   -0.34675E-03 10278   0.479E-01    0.176E-01
DAV:   9    -0.290990156679E+03    0.23400E-04   -0.97162E-04 10386   0.327E-01    0.933E-02
DAV:  10    -0.290990148696E+03    0.79831E-05   -0.33584E-04  8892   0.165E-01    0.198E-02
DAV:  11    -0.290990135597E+03    0.13099E-04   -0.33850E-05  5400   0.793E-02    0.127E-02
DAV:  12    -0.290990137827E+03   -0.22305E-05   -0.11127E-05  4221   0.941E-02
   1 F= -.29099014E+03 E0= -.29099014E+03  d E =-.918211E-11
  in kB      44.94042    45.64675    45.50077    -0.00147     0.20522    -0.00637
  external pressure =       45.36 kB  Pullay stress =        0.00 kB

Cu at 5 GPa, as DFT relaxed it:
Fm-3m; a 3.525, b 3.525, c 3.525, α 90.0, β 90.0, γ 90.0
Cu 4b 0.500 0.000 0.000
Cu has 12 neighbours at 2.49 Å.

VASP's OSZICAR for Cu at 5 GPa, and the stress from its OUTCAR, to which the script adds a correction for the finite basis (the Pulay stress):
       N       E                     dE             d eps       ncg     rms          rms(c)
DAV:   1    -0.106141576782E+02   -0.10614E+02   -0.62075E-01  5992   0.831E+00    0.309E+00
DAV:   2    -0.105626420256E+02    0.51516E-01   -0.90331E-01  7272   0.104E+01    0.150E+00
DAV:   3    -0.105411892837E+02    0.21453E-01   -0.14417E-01  7220   0.390E+00    0.904E-02
DAV:   4    -0.105416306738E+02   -0.44139E-03   -0.14188E-03  7224   0.237E-01    0.389E-02
DAV:   5    -0.105416416667E+02   -0.10993E-04   -0.19045E-05  6512   0.540E-02    0.213E-02
DAV:   6    -0.105416358137E+02    0.58530E-05   -0.31758E-05  7184   0.484E-02    0.132E-03
DAV:   7    -0.105416360561E+02   -0.24246E-06   -0.40897E-07  6656   0.532E-03
   1 F= -.10541636E+02 E0= -.10540881E+02  d E =-.151018E-02
  in kB      37.84934    37.84934    37.84934     0.00000    -0.00000     0.00000
  external pressure =       37.85 kB  Pullay stress =        0.00 kB

ZnF2 at 5 GPa, as DFT relaxed it:
Pbcn; a 4.586, b 5.565, c 5.068, α 90.0, β 90.0, γ 90.0
Zn 4c 0.000 0.664 0.750
F 8d 0.238 0.606 0.077
Zn has 6 F at 1.96–2.05 Å.

VASP's OSZICAR for ZnF2 at 5 GPa, and the stress from its OUTCAR, to which the script adds a correction for the finite basis (the Pulay stress):
       N       E                     dE             d eps       ncg     rms          rms(c)
DAV:   1    -0.877333442519E+02   -0.87733E+02   -0.26433E+00  6728   0.236E+01    0.151E+00
DAV:   2    -0.876853720875E+02    0.47972E-01   -0.27990E-01  5408   0.263E+01    0.477E-01
DAV:   3    -0.876879571111E+02   -0.25850E-02   -0.38259E-02  7008   0.275E+00    0.260E-01
DAV:   4    -0.876867490204E+02    0.12081E-02   -0.14411E-03  7560   0.100E+00    0.109E-01
DAV:   5    -0.876862814776E+02    0.46754E-03   -0.64258E-04  5616   0.412E-01    0.142E-02
DAV:   6    -0.876862263645E+02    0.55113E-04   -0.66254E-05  5816   0.978E-02    0.691E-03
DAV:   7    -0.876862188763E+02    0.74883E-05   -0.76087E-06  3368   0.516E-02    0.209E-03
DAV:   8    -0.876862255957E+02   -0.67194E-05   -0.14245E-06  2664   0.444E-02    0.456E-04
DAV:   9    -0.876862238114E+02    0.17843E-05   -0.62208E-07  2584   0.189E-02
   1 F= -.87686224E+02 E0= -.87686224E+02  d E =-.495032E-28
  in kB      44.99263    44.55997    45.79949     0.00000     0.00000     0.00000
  external pressure =       45.12 kB  Pullay stress =        0.00 kB

CsZnF3 at 5 GPa, as DFT relaxed it:
R-3m; a 5.937, b 5.937, c 28.928, α 90.0, β 90.0, γ 120.0
Cs 6c 0.667 0.333 0.204
Cs 6c 0.000 0.000 0.287
Zn 3a 0.000 0.000 0.000
Zn 3b 0.333 0.667 0.167
Zn 6c 0.333 0.667 0.260
F 18h 0.995 0.497 0.294
F 18h 0.185 0.370 0.212
Cs has 12 F at 2.88–3.11 Å; Zn has 6 F at 2.00–2.08 Å.

VASP's OSZICAR for CsZnF3 at 5 GPa, and the stress from its OUTCAR, to which the script adds a correction for the finite basis (the Pulay stress):
       N       E                     dE             d eps       ncg     rms          rms(c)
DAV:   1    -0.229062212709E+03   -0.22906E+03   -0.44643E+00  8392   0.291E+01    0.261E+00
DAV:   2    -0.229067596923E+03   -0.53842E-02   -0.32651E-01  9256   0.756E+00    0.200E+00
DAV:   3    -0.229061686433E+03    0.59105E-02   -0.22684E-02  9760   0.205E+00    0.148E+00
DAV:   4    -0.229059153282E+03    0.25332E-02   -0.12680E-02  8792   0.182E+00    0.310E-01
DAV:   5    -0.229058620369E+03    0.53291E-03   -0.27939E-03  9584   0.196E+00    0.528E-02
DAV:   6    -0.229058693295E+03   -0.72926E-04   -0.69264E-04  9520   0.260E-01    0.293E-02
DAV:   7    -0.229058690337E+03    0.29579E-05   -0.97972E-05  9504   0.182E-01    0.189E-02
DAV:   8    -0.229058685023E+03    0.53141E-05   -0.38771E-05  6592   0.738E-02
   1 F= -.22905869E+03 E0= -.22905869E+03  d E =-.161123E-21
  in kB      47.90817    47.90817    47.89287    -0.00000     0.00000     0.00000
  external pressure =       47.90 kB  Pullay stress =        0.00 kB

CsCuF3 at 5 GPa, as DFT relaxed it:
I4/mcm; a 6.003, b 6.003, c 7.932, α 90.0, β 90.0, γ 90.0
Cs 4a 0.000 0.000 0.250
Cu 4d 0.500 0.000 0.000
F 8h 0.221 0.279 0.000
F 4b 0.500 0.000 0.250
Cs has 12 F at 2.92–3.00 Å; Cu has 4 F at 1.87–1.98 Å.

VASP's OSZICAR for CsCuF3 at 5 GPa, and the stress from its OUTCAR, to which the script adds a correction for the finite basis (the Pulay stress):
       N       E                     dE             d eps       ncg     rms          rms(c)
DAV:   1     0.130792911527E+04    0.13079E+04   -0.41396E+04 10752   0.176E+03
DAV:   2     0.935193164380E+02   -0.12144E+04   -0.11511E+04 16712   0.776E+02
DAV:   3    -0.136535837833E+03   -0.23006E+03   -0.22319E+03 17648   0.313E+02
DAV:   4    -0.148293276429E+03   -0.11757E+02   -0.11558E+02 17160   0.958E+01
DAV:   5    -0.148654392929E+03   -0.36112E+00   -0.35856E+00 17328   0.153E+01
DAV:   6    -0.148667537912E+03   -0.13145E-01   -0.13109E-01 17184   0.311E+00    0.209E+01
DAV:   7    -0.115668752205E+03    0.32999E+02   -0.28727E+01 13056   0.474E+01    0.251E+01
DAV:   8    -0.114576319292E+03    0.10924E+01   -0.53548E+00 16864   0.216E+01    0.201E+01
DAV:   9    -0.114055652338E+03    0.52067E+00   -0.22747E+00 17400   0.156E+01    0.107E+01
DAV:  10    -0.114078034379E+03   -0.22382E-01   -0.95741E-01 19264   0.957E+00    0.288E+00
DAV:  11    -0.114050657422E+03    0.27377E-01   -0.21351E-01 14304   0.735E+00    0.181E+00
DAV:  12    -0.114044882059E+03    0.57754E-02   -0.12687E-01 17800   0.364E+00    0.878E-01
DAV:  13    -0.114045443486E+03   -0.56143E-03   -0.12870E-02 15232   0.849E-01    0.293E-01
DAV:  14    -0.114045771600E+03   -0.32811E-03   -0.26627E-03 14360   0.557E-01    0.295E-01
DAV:  15    -0.114046057603E+03   -0.28600E-03   -0.35087E-04 18000   0.170E-01    0.146E-01
DAV:  16    -0.114046002101E+03    0.55502E-04   -0.33464E-04 18776   0.260E-01    0.602E-02
DAV:  17    -0.114045984456E+03    0.17645E-04   -0.49370E-05 16976   0.120E-01    0.216E-02
DAV:  18    -0.114045988132E+03   -0.36765E-05   -0.63412E-06  9984   0.335E-02    0.157E-02
DAV:  19    -0.114045991561E+03   -0.34288E-05   -0.23296E-06  7864   0.241E-02    0.106E-02
DAV:  20    -0.114045992846E+03   -0.12850E-05   -0.16078E-06  7824   0.226E-02
   1 F= -.11404599E+03 E0= -.11404599E+03  d E =-.216210E-30  mag=     2.0000
  in kB      43.83928    43.83928    44.99835    -0.00000    -0.00000     0.00000
  external pressure =       44.23 kB  Pullay stress =        0.00 kB
